# A comparison of methods: Be3V3Cu2IO12 (part 1 of 2)

The nominal charges in Be3V3Cu2IO12 are Be +2, V +5, Cu +2, I -1 and O -2.

VASP's OUTCAR for polymorph S1, relaxed in r2SCAN+D3(BJ)
  FREE ENERGIE OF THE ION-ELECTRON SYSTEM (eV)
  ---------------------------------------------------
  free  energy   TOTEN  =      -454.55739753 eV
  energy  without entropy=     -454.55739753  energy(sigma->0) =     -454.55739753
 Edisp (eV)   -3.46069
  in kB      -5.86558    -5.86558    -6.09690     0.00093     0.00000     0.00000
  external pressure =       -5.94 kB  Pullay stress =        0.00 kB
 VOLUME and BASIS-vectors are now :
 -----------------------------------------------------------------------------
  energy-cutoff  :      600.00
  volume of cell :      567.53
      direct lattice vectors                 reciprocal lattice vectors
     7.838505513  0.000000000  0.000000000     0.127575339  0.000000000  0.000000000
     0.000000000  7.838505513  0.000000000     0.000000000  0.127575339  0.000000000
     0.000000000  0.000000000  9.236780041     0.000000000  0.000000000  0.108262836
  length of vectors
     7.838505513  7.838505513  9.236780041     0.127575339  0.127575339  0.108262836

VASP's OUTCAR for polymorph S1, relaxed in r2SCAN+D4
  FREE ENERGIE OF THE ION-ELECTRON SYSTEM (eV)
  ---------------------------------------------------
  free  energy   TOTEN  =      -454.10911519 eV
  energy  without entropy=     -454.10911519  energy(sigma->0) =     -454.10911519
  Edisp (eV):   -3.00501
  in kB      -7.20549    -7.20549    -7.35983     0.00094     0.00000     0.00000
  external pressure =       -7.26 kB  Pullay stress =        0.00 kB
 VOLUME and BASIS-vectors are now :
 -----------------------------------------------------------------------------
  energy-cutoff  :      600.00
  volume of cell :      569.10
      direct lattice vectors                 reciprocal lattice vectors
     7.844618475  0.000000000  0.000000000     0.127475925  0.000000000  0.000000000
     0.000000000  7.844618475  0.000000000     0.000000000  0.127475925  0.000000000
     0.000000000  0.000000000  9.247974585     0.000000000  0.000000000  0.108131785
  length of vectors
     7.844618475  7.844618475  9.247974585     0.127475925  0.127475925  0.108131785

VASP's OUTCAR for polymorph S1, relaxed in r2SCAN+rVV10
  FREE ENERGIE OF THE ION-ELECTRON SYSTEM (eV)
  ---------------------------------------------------
  free  energy   TOTEN  =      -442.10502872 eV
  energy  without entropy=     -442.10502872  energy(sigma->0) =     -442.10502872
  in kB      -4.20742    -4.20742    -3.77625     0.00093     0.00000     0.00000
  external pressure =       -4.06 kB  Pullay stress =        0.00 kB
 VOLUME and BASIS-vectors are now :
 -----------------------------------------------------------------------------
  energy-cutoff  :      600.00
  volume of cell :      566.11
      direct lattice vectors                 reciprocal lattice vectors
     7.834868444  0.000000000  0.000000000     0.127634562  0.000000000  0.000000000
     0.000000000  7.834868444  0.000000000     0.000000000  0.127634562  0.000000000
     0.000000000  0.000000000  9.222220090     0.000000000  0.000000000  0.108433760
  length of vectors
     7.834868444  7.834868444  9.222220090     0.127634562  0.127634562  0.108433760

VASP's OUTCAR for polymorph S2, relaxed in r2SCAN+D3(BJ)
  FREE ENERGIE OF THE ION-ELECTRON SYSTEM (eV)
  ---------------------------------------------------
  free  energy   TOTEN  =      -454.24791024 eV
  energy  without entropy=     -454.24791024  energy(sigma->0) =     -454.24791024
 Edisp (eV)   -3.24600
  in kB      -4.45814    -4.42164    -4.22934    -0.01098     0.01917    -0.02127
  external pressure =       -4.37 kB  Pullay stress =        0.00 kB
 VOLUME and BASIS-vectors are now :
 -----------------------------------------------------------------------------
  energy-cutoff  :      600.00
  volume of cell :      603.54
      direct lattice vectors                 reciprocal lattice vectors
     8.077003734  0.000302172 -0.003993277     0.123807928 -0.003617176 -0.001001085
     0.238499601  8.165035824 -0.006224326    -0.000006562  0.122470575 -0.004005050
     0.082739028  0.299271545  9.151301134     0.000054021  0.000081721  0.109270918
  length of vectors
     8.077004727  8.168520724  9.156567132     0.123864802  0.122536045  0.109270962

VASP's OUTCAR for polymorph S2, relaxed in r2SCAN+D4
  FREE ENERGIE OF THE ION-ELECTRON SYSTEM (eV)
  ---------------------------------------------------
  free  energy   TOTEN  =      -453.84930715 eV
  energy  without entropy=     -453.84930715  energy(sigma->0) =     -453.84930715
  Edisp (eV):   -2.82396
  in kB      -4.56059    -4.38485    -4.43396     0.04260     0.02264     0.03572
  external pressure =       -4.46 kB  Pullay stress =        0.00 kB
 VOLUME and BASIS-vectors are now :
 -----------------------------------------------------------------------------
  energy-cutoff  :      600.00
  volume of cell :      608.22
      direct lattice vectors                 reciprocal lattice vectors
     8.097507457  0.006408401  0.002413859     0.123498046 -0.003697281 -0.001100857
     0.245284376  8.196897958 -0.012801793    -0.000095384  0.121994135 -0.003899234
     0.090451227  0.292950840  9.163249233    -0.000032666  0.000171410  0.109126437
  length of vectors
     8.097510353  8.200577080  9.168377072     0.123558283  0.122056471  0.109126577

VASP's OUTCAR for polymorph S2, relaxed in r2SCAN+rVV10
  FREE ENERGIE OF THE ION-ELECTRON SYSTEM (eV)
  ---------------------------------------------------
  free  energy   TOTEN  =      -441.80096728 eV
  energy  without entropy=     -441.80096728  energy(sigma->0) =     -441.80096728
  in kB      -6.28636    -6.64557    -6.79097     0.24215     0.03149    -0.09210
  external pressure =       -6.57 kB  Pullay stress =        0.00 kB
 VOLUME and BASIS-vectors are now :
 -----------------------------------------------------------------------------
  energy-cutoff  :      600.00
  volume of cell :      605.80
      direct lattice vectors                 reciprocal lattice vectors
     8.084078319  0.010809643 -0.003017431     0.123704119 -0.003436363 -0.001113604
     0.227469176  8.182189316  0.019664776    -0.000164858  0.122230390 -0.003798144
     0.090366142  0.284744395  9.159610759     0.000041106 -0.000263549  0.109182732
  length of vectors
     8.084086109  8.185374208  9.164481145     0.123756849  0.122289498  0.109183058

VASP's OUTCAR for polymorph S3, relaxed in r2SCAN+D3(BJ)
  FREE ENERGIE OF THE ION-ELECTRON SYSTEM (eV)
  ---------------------------------------------------
  free  energy   TOTEN  =      -454.09970425 eV
  energy  without entropy=     -454.09970425  energy(sigma->0) =     -454.09970425
 Edisp (eV)   -3.18845
  in kB      -6.68195    -6.32964    -6.42708    -0.15926    -0.20746     0.07090
  external pressure =       -6.48 kB  Pullay stress =        0.00 kB
 VOLUME and BASIS-vectors are now :
 -----------------------------------------------------------------------------
  energy-cutoff  :      600.00
  volume of cell :      615.43
      direct lattice vectors                 reciprocal lattice vectors
     8.124390552 -0.006848003  0.003964831     0.123082683 -0.006698802 -0.004453870
     0.453611955  8.339212851 -0.006951216     0.000102594  0.119907210 -0.003124090
     0.341548299  0.236363206  9.083186686    -0.000053647  0.000094687  0.110093074
  length of vectors
     8.124394406  8.351543755  9.092678548     0.123345278  0.119947945  0.110093128

VASP's OUTCAR for polymorph S3, relaxed in r2SCAN+D4
  FREE ENERGIE OF THE ION-ELECTRON SYSTEM (eV)
  ---------------------------------------------------
  free  energy   TOTEN  =      -453.70912975 eV
  energy  without entropy=     -453.70912975  energy(sigma->0) =     -453.70912975
  Edisp (eV):   -2.79816
  in kB      -4.74022    -4.64106    -4.67568    -0.01929     0.31115    -0.08676
  external pressure =       -4.69 kB  Pullay stress =        0.00 kB
 VOLUME and BASIS-vectors are now :
 -----------------------------------------------------------------------------
  energy-cutoff  :      600.00
  volume of cell :      615.11
      direct lattice vectors                 reciprocal lattice vectors
     8.118882109 -0.005638273  0.003229193     0.123166771 -0.006713066 -0.004441693
     0.454542933  8.342553712 -0.004396438     0.000084497  0.119861103 -0.003162173
     0.340532366  0.239338069  9.081127958    -0.000043756  0.000060415  0.110118528
  length of vectors
     8.118884709  8.354928548  9.090661692     0.123429524  0.119902838  0.110118553

VASP's OUTCAR for polymorph S3, relaxed in r2SCAN+rVV10
  FREE ENERGIE OF THE ION-ELECTRON SYSTEM (eV)
  ---------------------------------------------------
  free  energy   TOTEN  =      -441.65167334 eV
  energy  without entropy=     -441.65167334  energy(sigma->0) =     -441.65167334
  in kB      -5.76510    -6.00931    -5.88893    -0.00085     0.05562    -0.06275
  external pressure =       -5.89 kB  Pullay stress =        0.00 kB
 VOLUME and BASIS-vectors are now :
 -----------------------------------------------------------------------------
  energy-cutoff  :      600.00
  volume of cell :      614.45
      direct lattice vectors                 reciprocal lattice vectors
     8.112717841  0.021964445 -0.000771372     0.123280337 -0.006464395 -0.004402729
     0.437415342  8.339113293  0.003949418    -0.000325015  0.119935376 -0.003169667
     0.337044041  0.240978815  9.083710667     0.000010610 -0.000052694  0.110088174
  length of vectors
     8.112747611  8.350578320  9.093155060     0.123528191  0.119977693  0.110088187

VASP's OUTCAR for polymorph S12, relaxed in r2SCAN+D3(BJ)
  FREE ENERGIE OF THE ION-ELECTRON SYSTEM (eV)
  ---------------------------------------------------
  free  energy   TOTEN  =      -453.46451344 eV
  energy  without entropy=     -453.46451344  energy(sigma->0) =     -453.46451344
 Edisp (eV)   -2.97947
  in kB      -5.25849    -5.18005    -5.10032     0.09063     0.02305     0.11158
  external pressure =       -5.18 kB  Pullay stress =        0.00 kB
 VOLUME and BASIS-vectors are now :
 -----------------------------------------------------------------------------
  energy-cutoff  :      600.00
  volume of cell :      657.57
      direct lattice vectors                 reciprocal lattice vectors
     8.313050578  0.004413390 -0.004713075     0.120290992 -0.001509866 -0.004575810
     0.108936256  8.680300323 -0.000446641    -0.000062825  0.115204025 -0.002934537
     0.349550245  0.232308518  9.112483057     0.000062213  0.000004866  0.109737063
  length of vectors
     8.313053086  8.680983873  9.122143393     0.120387459  0.115241411  0.109737080

VASP's OUTCAR for polymorph S12, relaxed in r2SCAN+D4
  FREE ENERGIE OF THE ION-ELECTRON SYSTEM (eV)
  ---------------------------------------------------
  free  energy   TOTEN  =      -453.11441133 eV
  energy  without entropy=     -453.11441133  energy(sigma->0) =     -453.11441133
  Edisp (eV):   -2.61994
  in kB      -5.24784    -5.23040    -5.15775     0.12788     0.07312     0.12051
  external pressure =       -5.21 kB  Pullay stress =        0.00 kB
 VOLUME and BASIS-vectors are now :
 -----------------------------------------------------------------------------
  energy-cutoff  :      600.00
  volume of cell :      660.41
      direct lattice vectors                 reciprocal lattice vectors
     8.341146511  0.003944831 -0.013115882     0.119881302 -0.001501153 -0.004454071
     0.108799925  8.687760671  0.000317584    -0.000059070  0.115105307 -0.002945912
     0.341504424  0.233404128  9.112925787     0.000172543 -0.000006172  0.109727934
  length of vectors
     8.341157756  8.688441920  9.122308873     0.119973408  0.115143014  0.109728070

VASP's OUTCAR for polymorph S12, relaxed in r2SCAN+rVV10
  FREE ENERGIE OF THE ION-ELECTRON SYSTEM (eV)
  ---------------------------------------------------
  free  energy   TOTEN  =      -440.99671817 eV
  energy  without entropy=     -440.99671817  energy(sigma->0) =     -440.99671817
  in kB      -5.47258    -5.28716    -5.41207    -0.00954    -0.10848    -0.07508
  external pressure =       -5.39 kB  Pullay stress =        0.00 kB
 VOLUME and BASIS-vectors are now :
 -----------------------------------------------------------------------------
  energy-cutoff  :      600.00
  volume of cell :      656.71
      direct lattice vectors                 reciprocal lattice vectors
     8.305088547  0.035922729 -0.000685347     0.120411742 -0.000928894 -0.004647819
     0.066745405  8.666826222 -0.002933317    -0.000499332  0.115385330 -0.002974970
     0.354000374  0.236770631  9.123819978     0.000008884  0.000037027  0.109601909
  length of vectors
     8.305166264  8.667083726  9.133754298     0.120504991  0.115424755  0.109601916

VASP's OUTCAR for polymorph S6, relaxed in r2SCAN+D3(BJ)
  FREE ENERGIE OF THE ION-ELECTRON SYSTEM (eV)
  ---------------------------------------------------
  free  energy   TOTEN  =      -453.55731378 eV
  energy  without entropy=     -453.55731378  energy(sigma->0) =     -453.55731378
 Edisp (eV)   -3.03377
  in kB      -5.66500    -5.50315    -5.52623     0.05227    -0.00995     0.03579
  external pressure =       -5.56 kB  Pullay stress =        0.00 kB
 VOLUME and BASIS-vectors are now :
 -----------------------------------------------------------------------------
  energy-cutoff  :      600.00
  volume of cell :      646.42
      direct lattice vectors                 reciprocal lattice vectors
     8.321502478  0.000534984 -0.001180077     0.120171333  0.000854287  0.005506719
    -0.060120804  8.464543917 -0.001153475    -0.000006960  0.118140417  0.004478029
    -0.418063034 -0.347880735  9.177221107     0.000015452  0.000014959  0.108966718
  length of vectors
     8.321502579  8.464757502  9.193322846     0.120300469  0.118225255  0.108966720

VASP's OUTCAR for polymorph S6, relaxed in r2SCAN+D4
  FREE ENERGIE OF THE ION-ELECTRON SYSTEM (eV)
  ---------------------------------------------------
  free  energy   TOTEN  =      -453.19919266 eV
  energy  without entropy=     -453.19919266  energy(sigma->0) =     -453.19919266
  Edisp (eV):   -2.66029
  in kB      -6.08006    -5.83220    -5.91168    -0.20158    -0.02202     0.06250
  external pressure =       -5.94 kB  Pullay stress =        0.00 kB
 VOLUME and BASIS-vectors are now :
 -----------------------------------------------------------------------------
  energy-cutoff  :      600.00
  volume of cell :      650.42
      direct lattice vectors                 reciprocal lattice vectors
     8.341510343 -0.007173042  0.000714951     0.119882725  0.000963088  0.005476998
    -0.068099954  8.492682773 -0.002773698     0.000100871  0.117750701  0.004498245
    -0.416653161 -0.350388886  9.181484633    -0.000009305  0.000035497  0.108915780
  length of vectors
     8.341513458  8.492956257  9.197610141     0.120011636  0.117836632  0.108915786

VASP's OUTCAR for polymorph S6, relaxed in r2SCAN+rVV10
  FREE ENERGIE OF THE ION-ELECTRON SYSTEM (eV)
  ---------------------------------------------------
  free  energy   TOTEN  =      -441.10605021 eV
  energy  without entropy=     -441.10605021  energy(sigma->0) =     -441.10605021
  in kB      -5.95677    -6.01644    -5.99653     0.00217     0.06687     0.04267
  external pressure =       -5.99 kB  Pullay stress =        0.00 kB
 VOLUME and BASIS-vectors are now :
 -----------------------------------------------------------------------------
  energy-cutoff  :      600.00
  volume of cell :      645.68
      direct lattice vectors                 reciprocal lattice vectors
     8.319017084  0.054791725 -0.035173818     0.120216782  0.001638408  0.004981928
    -0.116226671  8.453852316  0.024395860    -0.000758645  0.118264992  0.004797993
    -0.375352999 -0.374870172  9.180767717     0.000462596 -0.000307986  0.108929690
  length of vectors
     8.319271878  8.454686438  9.196081415     0.120331121  0.118364710  0.108931108

VASP's OUTCAR for polymorph S11, relaxed in r2SCAN+D3(BJ)
  FREE ENERGIE OF THE ION-ELECTRON SYSTEM (eV)
  ---------------------------------------------------
  free  energy   TOTEN  =      -453.65703456 eV
  energy  without entropy=     -453.65703456  energy(sigma->0) =     -453.65703456
 Edisp (eV)   -3.02632
  in kB      -6.02736    -5.93133    -5.91090     0.06792     0.02377    -0.09771
  external pressure =       -5.96 kB  Pullay stress =        0.00 kB
 VOLUME and BASIS-vectors are now :
 -----------------------------------------------------------------------------
  energy-cutoff  :      600.00
  volume of cell :      647.17
      direct lattice vectors                 reciprocal lattice vectors
     8.248837707 -0.000325877 -0.002513039     0.121227279 -0.001568222 -0.006105078
     0.110545477  8.547625368 -0.000564707     0.000003397  0.116991247 -0.004021615
     0.466318850  0.315502507  9.178554305     0.000033192  0.000006768  0.108947701
  length of vectors
     8.248838096  8.548340193  9.195806339     0.121391039  0.117060349  0.108947706

VASP's OUTCAR for polymorph S11, relaxed in r2SCAN+D4
  FREE ENERGIE OF THE ION-ELECTRON SYSTEM (eV)
  ---------------------------------------------------
  free  energy   TOTEN  =      -453.29488852 eV
  energy  without entropy=     -453.29488852  energy(sigma->0) =     -453.29488852
  Edisp (eV):   -2.65379
  in kB      -6.21908    -6.24173    -6.34947    -0.04188     0.14854    -0.18281
  external pressure =       -6.27 kB  Pullay stress =        0.00 kB
 VOLUME and BASIS-vectors are now :
 -----------------------------------------------------------------------------
  energy-cutoff  :      600.00
  volume of cell :      649.84
      direct lattice vectors                 reciprocal lattice vectors
     8.267810360 -0.005724176 -0.005050373     0.120946275 -0.001484831 -0.006066129
     0.105210383  8.561244062  0.002110332     0.000078391  0.116805491 -0.004057827
     0.464362900  0.318617932  9.180462078     0.000066517 -0.000027667  0.108924575
  length of vectors
     8.267813884  8.561890771  9.197718971     0.121107407  0.116875981  0.108924598

VASP's OUTCAR for polymorph S11, relaxed in r2SCAN+rVV10
  FREE ENERGIE OF THE ION-ELECTRON SYSTEM (eV)
  ---------------------------------------------------
  free  energy   TOTEN  =      -441.19257856 eV
  energy  without entropy=     -441.19257856  energy(sigma->0) =     -441.19257856
  in kB      -5.29431    -5.34637    -5.58157    -0.02076     0.07311    -0.00182
  external pressure =       -5.41 kB  Pullay stress =        0.00 kB
 VOLUME and BASIS-vectors are now :
 -----------------------------------------------------------------------------
  energy-cutoff  :      600.00
  volume of cell :      646.32
      direct lattice vectors                 reciprocal lattice vectors
     8.241846192  0.077661028 -0.028682042     0.121356314 -0.000469618  0.005704110
     0.030554292  8.535653872  0.052688234    -0.001087148  0.117130190  0.004753586
    -0.433261095 -0.376852667  9.186707309     0.000385125 -0.000673239  0.108843475
  length of vectors
     8.242261980  8.535871170  9.204636022     0.121491203  0.117231650  0.108846238

VASP's OUTCAR for polymorph S19, relaxed in r2SCAN+D3(BJ)
  FREE ENERGIE OF THE ION-ELECTRON SYSTEM (eV)
  ---------------------------------------------------
  free  energy   TOTEN  =      -453.52078603 eV
  energy  without entropy=     -453.52078603  energy(sigma->0) =     -453.52078603
 Edisp (eV)   -3.01006
  in kB      -6.02237    -6.12320    -5.99051    -0.14952    -0.02465    -0.03795
  external pressure =       -6.05 kB  Pullay stress =        0.00 kB
 VOLUME and BASIS-vectors are now :
 -----------------------------------------------------------------------------
  energy-cutoff  :      600.00
  volume of cell :      651.82
      direct lattice vectors                 reciprocal lattice vectors
     8.310365698 -0.003295670 -0.005352544     0.120327674 -0.003478065 -0.004028459
     0.249231756  8.622724674 -0.000228754     0.000043766  0.115971267 -0.003455003
     0.312352454  0.270866808  9.095921890     0.000070809  0.000000870  0.109936921
  length of vectors
     8.310368075  8.626325830  9.105313170     0.120445318  0.116022729  0.109936944

VASP's OUTCAR for polymorph S19, relaxed in r2SCAN+D4
  FREE ENERGIE OF THE ION-ELECTRON SYSTEM (eV)
  ---------------------------------------------------
  free  energy   TOTEN  =      -453.16386793 eV
  energy  without entropy=     -453.16386793  energy(sigma->0) =     -453.16386793
  Edisp (eV):   -2.64444
  in kB      -5.14077    -5.20389    -5.21925     0.05785     0.01835     0.02594
  external pressure =       -5.19 kB  Pullay stress =        0.00 kB
 VOLUME and BASIS-vectors are now :
 -----------------------------------------------------------------------------
  energy-cutoff  :      600.00
  volume of cell :      653.43
      direct lattice vectors                 reciprocal lattice vectors
     8.316324686 -0.008775993 -0.011293926     0.120236494 -0.003394247 -0.003938892
     0.243719738  8.631811155  0.001397531     0.000117529  0.115847786 -0.003476779
     0.305881374  0.272856617  9.102042125     0.000149173 -0.000021999  0.109861101
  length of vectors
     8.316336985  8.635251304  9.111266926     0.120348869  0.115900006  0.109861205

VASP's OUTCAR for polymorph S19, relaxed in r2SCAN+rVV10
  FREE ENERGIE OF THE ION-ELECTRON SYSTEM (eV)
  ---------------------------------------------------
  free  energy   TOTEN  =      -441.06087225 eV
  energy  without entropy=     -441.06087225  energy(sigma->0) =     -441.06087225
  in kB      -4.98329    -4.98078    -4.93667     0.19021     0.05747    -0.11744
  external pressure =       -4.97 kB  Pullay stress =        0.00 kB
 VOLUME and BASIS-vectors are now :
 -----------------------------------------------------------------------------
  energy-cutoff  :      600.00
  volume of cell :      649.90
      direct lattice vectors                 reciprocal lattice vectors
     8.291406088  0.055062660  0.010684614     0.120630010 -0.002727703 -0.003949864
     0.194874579  8.615135449  0.002073665    -0.000766544  0.116092951 -0.003431020
     0.304096236  0.270952166  9.100074001    -0.000141460 -0.000023252  0.109894636
  length of vectors
     8.291595804  8.617339451  9.109184180     0.120725478  0.116146169  0.109894729

VASP's OUTCAR for polymorph S4, relaxed in r2SCAN+D3(BJ)
  FREE ENERGIE OF THE ION-ELECTRON SYSTEM (eV)
  ---------------------------------------------------
  free  energy   TOTEN  =      -454.09538102 eV
  energy  without entropy=     -454.09538102  energy(sigma->0) =     -454.09538102
 Edisp (eV)   -3.19891
  in kB      -4.87975    -4.98018    -4.79079     0.03835     0.03755     0.04593
  external pressure =       -4.88 kB  Pullay stress =        0.00 kB
 VOLUME and BASIS-vectors are now :
 -----------------------------------------------------------------------------
  energy-cutoff  :      600.00
  volume of cell :      612.33
      direct lattice vectors                 reciprocal lattice vectors
     8.057507375 -0.003218986 -0.000143118     0.124106857 -0.002472364 -0.000881277
     0.166571580  8.362996939 -0.004197135     0.000047690  0.119571171 -0.004459481
     0.071275493  0.338868603  9.086777952     0.000001977  0.000055190  0.110047936
  length of vectors
     8.057508019  8.364656688  9.093373723     0.124134609  0.119654311  0.110047950

VASP's OUTCAR for polymorph S4, relaxed in r2SCAN+D4
  FREE ENERGIE OF THE ION-ELECTRON SYSTEM (eV)
  ---------------------------------------------------
  free  energy   TOTEN  =      -453.70590206 eV
  energy  without entropy=     -453.70590206  energy(sigma->0) =     -453.70590206
  Edisp (eV):   -2.79268
  in kB      -4.83093    -5.00020    -4.74681     0.08049     0.01416     0.06510
  external pressure =       -4.86 kB  Pullay stress =        0.00 kB
 VOLUME and BASIS-vectors are now :
 -----------------------------------------------------------------------------
  energy-cutoff  :      600.00
  volume of cell :      615.36
      direct lattice vectors                 reciprocal lattice vectors
     8.074110505  0.004563557  0.001377086     0.123854269 -0.002586847 -0.000905719
     0.175004950  8.382146962 -0.009077944    -0.000066680  0.119297818 -0.004386784
     0.073472434  0.334373508  9.092111438    -0.000018825  0.000119504  0.109981211
  length of vectors
     8.074111912  8.383978580  9.098554514     0.123884591  0.119378465  0.109981277

VASP's OUTCAR for polymorph S4, relaxed in r2SCAN+rVV10
  FREE ENERGIE OF THE ION-ELECTRON SYSTEM (eV)
  ---------------------------------------------------
  free  energy   TOTEN  =      -441.64572028 eV
  energy  without entropy=     -441.64572028  energy(sigma->0) =     -441.64572028
  in kB      -5.72730    -5.60524    -5.85826    -0.09102    -0.22148     0.01026
  external pressure =       -5.73 kB  Pullay stress =        0.00 kB
 VOLUME and BASIS-vectors are now :
 -----------------------------------------------------------------------------
  energy-cutoff  :      600.00
  volume of cell :      612.53
      direct lattice vectors                 reciprocal lattice vectors
     8.051768203  0.007317104  0.001047353     0.124198624 -0.002408577 -0.000865598
     0.162194356  8.363028888  0.001520532    -0.000108082  0.119576815 -0.004493250
     0.070029709  0.341885483  9.096757907    -0.000014282 -0.000019710  0.109930126
  length of vectors
     8.051771596  8.364601695  9.103449580     0.124224992  0.119661254  0.109930128

VASP's OUTCAR for polymorph S9, relaxed in r2SCAN+D3(BJ)
  FREE ENERGIE OF THE ION-ELECTRON SYSTEM (eV)
  ---------------------------------------------------
  free  energy   TOTEN  =      -454.10949114 eV
  energy  without entropy=     -454.10949114  energy(sigma->0) =     -454.10949114
 Edisp (eV)   -3.27217
  in kB      -5.25196    -5.17159    -5.17571    -0.02713    -0.04195     0.00786
  external pressure =       -5.20 kB  Pullay stress =        0.00 kB
 VOLUME and BASIS-vectors are now :
 -----------------------------------------------------------------------------
  energy-cutoff  :      600.00
  volume of cell :      599.20
      direct lattice vectors                 reciprocal lattice vectors
     7.861323700  0.002839275  0.000294405     0.127205103 -0.000104065 -0.000668001
     0.006970062  8.520045357 -0.000016495    -0.000042316  0.117370298 -0.001987464
     0.047103425  0.151504476  8.946139186    -0.000004186  0.000000220  0.111780081
  length of vectors
     7.861324219  8.520048208  8.947545959     0.127206900  0.117387132  0.111780081

VASP's OUTCAR for polymorph S9, relaxed in r2SCAN+D4
  FREE ENERGIE OF THE ION-ELECTRON SYSTEM (eV)
  ---------------------------------------------------
  free  energy   TOTEN  =      -453.70294997 eV
  energy  without entropy=     -453.70294997  energy(sigma->0) =     -453.70294997
  Edisp (eV):   -2.85394
  in kB      -4.19650    -4.49752    -4.17471    -0.24397    -0.19599     0.07926
  external pressure =       -4.29 kB  Pullay stress =        0.00 kB
 VOLUME and BASIS-vectors are now :
 -----------------------------------------------------------------------------
  energy-cutoff  :      600.00
  volume of cell :      601.67
      direct lattice vectors                 reciprocal lattice vectors
     7.869013730 -0.006735511  0.002264226     0.127080973  0.000050277 -0.000699371
    -0.003412816  8.541460565 -0.006098920     0.000100758  0.117074677 -0.001902766
     0.049206571  0.145445308  8.951663913    -0.000032075  0.000079752  0.111709956
  length of vectors
     7.869016939  8.541463424  8.952980646     0.127082907  0.117090182  0.111709989

VASP's OUTCAR for polymorph S9, relaxed in r2SCAN+rVV10
  FREE ENERGIE OF THE ION-ELECTRON SYSTEM (eV)
  ---------------------------------------------------
  free  energy   TOTEN  =      -441.66799527 eV
  energy  without entropy=     -441.66799527  energy(sigma->0) =     -441.66799527
  in kB      -6.77352    -6.60004    -6.78222    -0.03465    -0.12671    -0.08883
  external pressure =       -6.72 kB  Pullay stress =        0.00 kB
 VOLUME and BASIS-vectors are now :
 -----------------------------------------------------------------------------
  energy-cutoff  :      600.00
  volume of cell :      600.55
      direct lattice vectors                 reciprocal lattice vectors
     7.864214071 -0.003453698 -0.005712733     0.127157690 -0.000113989 -0.000755200
     0.007636587  8.531062730 -0.001852587     0.000050017  0.117218209 -0.002011939
     0.053300658  0.153619060  8.951373463     0.000081162  0.000024187  0.111713802
  length of vectors
     7.864216905  8.531066349  8.952850197     0.127159983  0.117235485  0.111713834
